# The study of a defect for F2-1: TiSi3PbSe9

Its self-consistent runs, the preliminary ones and those for corrections included. Energies and band edges depend on the cutoff and k-points, and different programs and functionals share no zero. A gap that is reported also takes in k-points off these meshes
| Program | Functional | Cutoff (eV) | Cell | Å³/atom | k-points | Energy (eV) | Band edges on its mesh (eV) | Pressure (GPa) | Largest force (eV/Å) |
| --- | --- | --- | --- | --- | --- | --- | --- | --- | --- |
| Our DFT code | r2scan+rvv10 | 500 | Pb4Ti4Si12Se36 | 26.591 | 5 | −262549.63234 | 6.0089 6.8569 | −0.054 | 0.0220 |
| Our DFT code | r2scan+rvv10 | 500 | Pb4Ti4Si12Se36 | 26.512 | 10 | −262549.63658 | 6.0537 6.8892 | −0.001 | 0.0016 |
| Our DFT code | r2scan+rvv10 | 500 | Pb4Ti4Si12Se36 | 26.512 | 20 | −262549.63538 | 6.0561 6.8883 | −0.000 | 0.0015 |
| Our DFT code | r2scan+rvv10 | 500 | Pb4Ti4Si12Se36 | 26.512 | 19 | −262549.63509 | 6.0561 6.8888 | −0.000 | 0.0014 |
| Our DFT code | r2scan (the frozen core as stored) | 500 | Pb4Ti4Si12Se36 | 26.512 | 5 | −262618.93900 | 6.0644 6.9050 | 0.685 | 0.0732 |
| Our DFT code | r2scan (the frozen core as stored) | 500 | Pb4Ti4Si12Se36 | 26.512 | 19 | −262618.93918 | 6.0672 6.9056 | 0.685 | 0.0738 |
| Our DFT code | r2scan (the frozen core as stored) | 500 | Pb4Ti4Si12Se36 | 26.512 | 19 | −262618.93918 | 6.0672 6.9056 |  |  |
| Our DFT code | hse06 (the frozen core as stored) | 500 | Pb4Ti4Si12Se36 | 26.512 | 2 | −262245.03434 | 5.8615 7.2412 |  |  |
| Our DFT code | r2scan (the frozen core as stored) | 500 | Pb4Ti4Si12Se36 | 26.512 | 11 | −262618.93877 | 6.0646 6.9048 | 0.685 | 0.0739 |
| VASP | r2scan | 330 | Pb4Ti4Si12Se36 | 26.512 | 11 | −933.61032 |  | 0.633 | 0.0504 |
| VASP | r2scan+rvv10 | 330 | Pb4Ti4Si12Se36 | 26.512 | 11 | −924.37330 |  | 0.015 | 0.0360 |
| Our DFT code | r2scan | 500 | Pb4Ti4Si12Se36 | 26.512 | 5 | −262618.93388 | 6.0675 6.9083 | 0.731 | 0.0578 |
| Our DFT code | r2scan | 500 | Pb4Ti4Si12Se36 | 26.512 | 19 | −262618.93405 | 6.0703 6.9089 | 0.731 | 0.0583 |
| Our DFT code | r2scan | 500 | Pb4Ti4Si12Se36 | 26.512 | 11 | −262618.93365 | 6.0677 6.9080 |  |  |
| VASP | r2scan+rvv10 | 330 | K1 | 76.265 | 35 | −5.71402 |  | −0.085 | 0.0000 |
| VASP | r2scan+rvv10 | 330 | Pb1 | 31.126 | 72 | −55.90017 |  | −1.177 | 0.0000 |
| VASP | r2scan+rvv10 | 330 | Si2 | 20.168 | 22 | −17.40249 |  | −0.730 | 0.0000 |
| VASP | r2scan+rvv10 | 330 | Ti2 | 17.303 | 120 | −25.39719 |  | −1.131 | 0.0000 |
| Our DFT code | r2scan+rvv10 (spin) | 500 | Si4Se8 | 28.550 | 14 | −46374.91010 | 3.8923 6.7499 | −0.644 | 0.0565 |
| Our DFT code | r2scan+rvv10 | 500 | Si4Se8 | 26.751 | 9 | −46374.98345 | 4.6662 7.4173 | −0.075 | 0.0313 |
| Our DFT code | r2scan+rvv10 | 500 | Si4Se8 | 26.598 | 9 | −46374.98595 | 4.7342 7.4700 | −0.007 | 0.0026 |
| Our DFT code | r2scan+rvv10 | 500 | Si4Se8 | 26.598 | 44 | −46374.98987 | 4.7450 7.3357 | −0.010 | 0.0036 |
| Our DFT code | r2scan+rvv10 (spin) | 500 | Ti1Se2 | 23.178 | 28 | −13461.18686 |  | −1.145 | 0.0436 |
| Our DFT code | r2scan+rvv10 | 500 | Ti1Se2 | 22.038 | 31 | −13461.20893 |  | 0.005 | 0.0022 |
| Our DFT code | r2scan+rvv10 (spin) | 420 | Ti1Se2 | 22.038 | 69 | −13461.20657 |  | 0.045 | 0.0128 |
| Our DFT code | r2scan+rvv10 | 420 | Ti1Se2 | 22.038 | 69 | −13461.20657 |  | 0.044 | 0.0130 |
| Our DFT code | r2scan+rvv10 | 500 | Ti1Se2 | 22.038 | 348 | −13461.20764 |  | 0.072 | 0.0132 |
| Our DFT code | r2scan+rvv10 (spin) | 420 | Ti1Se2 | 22.038 | 69 | −13460.69168 |  | 0.454 | 0.2330 |
| Our DFT code | r2scan+rvv10 (spin) | 500 | Si4Pb8Se16 | 30.425 | 6 | −185541.20565 | 5.5665 7.6913 | −0.979 | 0.0834 |
| Our DFT code | r2scan+rvv10 | 500 | Si4Pb8Se16 | 28.363 | 6 | −185541.43878 | 6.5296 8.4019 | −0.014 | 0.0216 |
| Our DFT code | r2scan+rvv10 | 500 | Si4Pb8Se16 | 28.365 | 6 | −185541.43970 | 6.5234 8.4214 | −0.000 | 0.0058 |
| Our DFT code | r2scan+rvv10 | 500 | Si4Pb8Se16 | 28.365 | 20 | −185541.45396 | 6.5228 8.4212 | −0.009 | 0.0083 |
| Our DFT code | r2scan+rvv10 (spin) | 500 | K16Si16Se40 | 31.931 | 4 | −254025.89518 | 3.1723 6.3564 | −0.725 | 0.0903 |
| Our DFT code | r2scan+rvv10 | 500 | K16Si16Se40 | 30.101 | 3 | −254026.23074 | 3.7443 6.9771 | 0.008 | 0.0114 |
| Our DFT code | r2scan+rvv10 | 500 | K16Si16Se40 | 30.101 | 10 | −254026.24533 | 3.7461 6.9768 | 0.007 | 0.0116 |

Its other runs
| Program | Run | Functional | Cutoff or basis | Atoms | k-mesh | Charge | Energy (eV) | Levels round the gap (eV) |
| --- | --- | --- | --- | --- | --- | --- | --- | --- |
| VASP | supercell | pbesol | 300 eV | 112 | one point |  | −572.88781 | 2.326 2.422 3.155 3.184 |
| VASP | supercell | pbesol | 300 eV | 112 | one point | -1 | −568.22791 | 2.345 2.544 3.090 3.134 |
| VASP | supercell | pbesol | 300 eV | 112 | one point | -1 | −568.28433 | 2.335 2.543 3.073 3.123 |
| VASP | supercell | pbesol | 300 eV | 112 | one point | +1 | −574.00519 | 2.296 2.369 3.066 3.130 |
| VASP | supercell | pbesol | 300 eV | 112 | one point | +1 | −574.00345 | 2.299 2.371 3.071 3.131 |
| VASP | supercell | pbesol | 300 eV | 112 | one point | +1 | −573.99969 | 2.291 2.372 3.057 3.126 |
| VASP | supercell | pbesol | 300 eV | 112 | one point | -1 | −567.76420 | 2.392 3.177 3.241 3.283 |
| VASP | supercell | pbesol | 300 eV | 112 | one point |  | −570.99283 | 2.334 2.643 3.102 3.141; 2.301 2.353 2.936 3.106 |
| VASP | supercell | pbesol | 300 eV | 112 | one point |  | −570.95534 | 2.379 3.052 3.130 3.179; 2.322 2.388 3.156 3.224 |
| VASP | supercell | pbesol | 300 eV | 112 | one point |  | −570.99373 | 2.331 2.630 3.103 3.141; 2.300 2.352 2.922 3.106 |
| VASP | supercell | r2scan+rvv10 | 330 eV | 112 | one point |  | −1848.82831 | 2.331 2.438 3.405 3.444 |
| VASP | supercell | r2scan+rvv10 | 330 eV | 112 | one point | -1 | −1796.96290 | 2.338 2.541 3.284 3.341 |
| VASP | supercell | r2scan+rvv10 | 330 eV | 112 | one point | +1 | −1802.68152 | 2.272 2.356 3.287 3.343 |
| VASP | supercell | r2scan+rvv10 | 330 eV | 112 | one point |  | −1799.69457 | 2.304 2.505 3.318 3.360; 2.273 2.338 3.132 3.320 |
| VASP | supercell distorted for a carrier | pbesol | 300 eV | 112 | one point | -1 | −568.13074 | 2.420 2.868 3.075 3.126 |
| VASP | supercell distorted for a carrier | pbesol | 300 eV | 112 | one point | -1 | −567.98883 | 2.457 2.872 3.082 3.132 |
| VASP | supercell distorted for a carrier | pbesol | 300 eV | 112 | one point | -1 | −567.99589 | 2.402 2.865 3.066 3.136 |
| VASP | supercell distorted for a carrier | pbesol | 300 eV | 112 | one point | -1 | −568.11289 | 2.401 2.864 3.072 3.123 |
| VASP | supercell distorted for a carrier | pbesol | 300 eV | 112 | one point | -1 | −568.08839 | 2.458 2.873 3.074 3.126 |
| VASP | supercell distorted for a carrier | r2scan+rvv10 | 330 eV | 112 | one point | -1 | −1796.71856 | 2.420 3.074 3.284 3.340 |
| VASP | supercell distorted for a carrier | r2scan+rvv10 | 330 eV | 112 | one point | -1 | −1796.69830 | 2.415 3.083 3.283 3.340 |
| VASP | supercell | pbesol | 300 eV | 112 | one point | -1 | −568.29512 | 2.349 2.581 3.076 3.124 |
| VASP | supercell | pbesol | 300 eV | 112 | one point | -1 | −568.29055 | 2.346 2.573 3.076 3.125 |
| VASP | supercell | pbesol | 300 eV | 112 | one point |  | −572.88786 | 2.322 2.419 3.154 3.183 |
